# Ordering by a cluster expansion and Monte Carlo: SmMgScInF11

DFT here is VASP in r²SCAN+rVV10.

## The cells

The lattice of SmMgScInF11 (F3), in its primitive cell (Å, degrees and fractional coordinates), with the shared sites' fillings Sc 0.5, In 0.5
Pc; a 10.142, b 5.269, c 7.709, α 90.0, β 94.6, γ 90.0
Sm 0.335 0.466 0.722
Sm 0.335 0.534 0.222
Mg 0.494 0.970 0.518
Mg 0.494 0.030 0.018
Sc/In 0.022 0.969 0.691
Sc/In 0.022 0.031 0.191
Sc/In 0.742 0.468 0.623
Sc/In 0.742 0.532 0.123
F 0.850 0.224 0.209
F 0.850 0.776 0.709
F 0.728 0.622 0.378
F 0.728 0.378 0.878
F 0.656 0.152 0.523
F 0.556 0.645 0.639
F 0.656 0.848 0.023
F 0.556 0.355 0.139
F 0.189 0.166 0.659
F 0.189 0.834 0.159
F 0.142 0.329 0.261
F 0.142 0.671 0.761
F 0.393 0.719 0.957
F 0.328 0.248 0.999
F 0.393 0.281 0.457
F 0.328 0.752 0.499
F 0.476 0.886 0.263
F 0.476 0.114 0.763
F 0.916 0.287 0.610
F 0.017 0.118 0.934
F 0.916 0.713 0.110
F 0.017 0.882 0.434

The last line of VASP's OSZICAR on the fine mesh, in eV for the primitive cell
F3-1, 30 atoms: 1 F= -.31550230E+03 E0= -.31550230E+03  d E =-.407102E-31
O2, 60 atoms: 1 F= -.63099083E+03 E0= -.63099083E+03  d E =-.174529E-32
O3, 60 atoms: 1 F= -.63099017E+03 E0= -.63099017E+03  d E =-.122171E-46
O4, 60 atoms: 1 F= -.63098170E+03 E0= -.63098170E+03  d E =-.627341E-29
O5, 60 atoms: 1 F= -.63098076E+03 E0= -.63098076E+03  d E =-.101999E-23
O6, 60 atoms: 1 F= -.63098060E+03 E0= -.63098060E+03  d E =-.112914E-10
F3-4, 60 atoms: 1 F= -.63097962E+03 E0= -.63097962E+03  d E =-.161553E-39
O8, 60 atoms: 1 F= -.63096201E+03 E0= -.63096201E+03  d E =-.161425E-20
O9, 60 atoms: 1 F= -.63095994E+03 E0= -.63095994E+03  d E =-.389692E-14
O10, 30 atoms: 1 F= -.31547885E+03 E0= -.31547885E+03  d E =-.118440E-43
O11, 30 atoms: 1 F= -.31547789E+03 E0= -.31547789E+03  d E =-.209998E-12
O12, 60 atoms: 1 F= -.63095235E+03 E0= -.63095235E+03  d E =-.202779E-44
F3-15, 60 atoms: 1 F= -.63094926E+03 E0= -.63094926E+03  d E =-.235153E-26
F3-18, 60 atoms: 1 F= -.63091608E+03 E0= -.63091608E+03  d E =-.152794E-32
O15, 30 atoms: 1 F= -.31543678E+03 E0= -.31543678E+03  d E =-.547467E-11

Orderings in DFT, in meV per atom from the lowest. Those without an earlier name are named O with their rank
| Ordering | Atoms | Space group | Volume (Å³/atom) | Gap in r²SCAN+rVV10 (eV) | DFT | Predicted with it left out |
| --- | --- | --- | --- | --- | --- | --- |
| F3-1 | 30 | Pc | 13.46 | 6.377 | 0.00 | 0.03 |
| O2 | 60 | P1 | 13.46 | 6.241 | 0.23 | 0.23 |
| O3 | 60 | P1 | 13.43 | 6.300 | 0.24 | 0.24 |
| O4 | 60 | P1 | 13.42 | 6.483 | 0.38 | 0.44 |
| O5 | 60 | P1 | 13.44 | 6.440 | 0.40 | 0.44 |
| O6 | 60 | P1 | 13.48 | 6.368 | 0.40 | 0.37 |
| F3-4 | 60 | P1 | 13.44 | 6.425 | 0.42 | 0.38 |
| O8 | 60 | P1 | 13.44 | 6.428 | 0.71 | 0.72 |
| O9 | 60 | Cc | 13.45 | 6.484 | 0.74 | 0.75 |
| O10 | 30 | P1 | 13.42 | 6.867 | 0.78 | 0.66 |
| O11 | 30 | P1 | 13.43 | 6.379 | 0.81 | 0.85 |
| O12 | 60 | P1 | 13.50 | 6.258 | 0.87 | 0.72 |
| F3-15 | 60 | P1 | 13.42 | 6.478 | 0.92 | 0.93 |
| F3-18 | 60 | P1 | 13.42 | 6.542 | 1.48 | 1.51 |
| O15 | 30 | Pc | 13.43 | 6.654 | 2.18 | 2.13 |

## The lowest new orderings as DFT relaxed them

O2: a 5.236, b 10.091, c 15.320, α 94.0, β 90.0, γ 90.0
Sm 0.533 0.669 0.140
Sm 0.465 0.667 0.390
Mg 0.030 0.507 0.243
Mg 0.969 0.503 0.492
Sc 0.030 0.980 0.152
Sc 0.968 0.980 0.402
In 0.532 0.259 0.190
Sc 0.467 0.258 0.439
F 0.774 0.151 0.393
F 0.216 0.153 0.142
F 0.365 0.274 0.313
F 0.644 0.273 0.061
F 0.856 0.342 0.244
F 0.355 0.448 0.180
F 0.157 0.342 0.491
F 0.642 0.444 0.431
F 0.841 0.812 0.170
F 0.164 0.815 0.420
F 0.672 0.861 0.368
F 0.328 0.863 0.117
F 0.281 0.605 0.023
F 0.755 0.675 0.001
F 0.717 0.607 0.273
F 0.242 0.676 0.252
F 0.114 0.524 0.370
F 0.881 0.523 0.121
F 0.708 0.077 0.197
F 0.869 0.986 0.033
F 0.286 0.085 0.443
F 0.120 0.985 0.281
Sm 0.537 0.666 0.640
Sm 0.465 0.666 0.890
Mg 0.032 0.503 0.742
Mg 0.968 0.505 0.993
Sc 0.034 0.977 0.651
In 0.966 0.980 0.901
In 0.534 0.255 0.688
In 0.466 0.258 0.939
F 0.788 0.160 0.888
F 0.217 0.151 0.640
F 0.354 0.270 0.810
F 0.637 0.268 0.558
F 0.855 0.339 0.743
F 0.357 0.446 0.679
F 0.144 0.340 0.995
F 0.644 0.448 0.929
F 0.847 0.809 0.669
F 0.150 0.805 0.921
F 0.655 0.862 0.864
F 0.335 0.861 0.616
F 0.280 0.607 0.523
F 0.757 0.673 0.501
F 0.720 0.605 0.773
F 0.244 0.672 0.751
F 0.118 0.520 0.870
F 0.882 0.519 0.620
F 0.713 0.074 0.695
F 0.883 0.983 0.531
F 0.302 0.074 0.948
F 0.133 0.983 0.779
Energy 0.23 meV per atom.

O3: a 5.233, b 10.084, c 15.310, α 93.9, β 90.1, γ 90.0
Sm 0.537 0.668 0.140
Sm 0.465 0.667 0.390
Mg 0.032 0.504 0.243
Mg 0.969 0.506 0.493
Sc 0.034 0.978 0.150
In 0.967 0.981 0.400
In 0.533 0.256 0.189
In 0.466 0.259 0.440
F 0.789 0.162 0.389
F 0.217 0.152 0.139
F 0.353 0.270 0.311
F 0.647 0.270 0.060
F 0.854 0.340 0.244
F 0.358 0.447 0.180
F 0.141 0.340 0.495
F 0.644 0.448 0.430
F 0.848 0.810 0.169
F 0.148 0.805 0.421
F 0.654 0.863 0.363
F 0.335 0.862 0.115
F 0.282 0.606 0.024
F 0.757 0.674 0.002
F 0.721 0.606 0.274
F 0.244 0.674 0.251
F 0.120 0.520 0.371
F 0.883 0.521 0.121
F 0.712 0.074 0.196
F 0.877 0.983 0.030
F 0.304 0.074 0.448
F 0.135 0.984 0.278
Sm 0.535 0.668 0.641
Sm 0.465 0.667 0.890
Mg 0.032 0.504 0.743
Mg 0.969 0.504 0.993
Sc 0.030 0.981 0.652
Sc 0.967 0.978 0.901
Sc 0.532 0.258 0.689
In 0.467 0.256 0.938
F 0.786 0.153 0.890
F 0.225 0.153 0.643
F 0.362 0.269 0.808
F 0.636 0.274 0.563
F 0.842 0.342 0.742
F 0.358 0.445 0.681
F 0.147 0.340 0.994
F 0.644 0.447 0.929
F 0.837 0.815 0.671
F 0.153 0.809 0.919
F 0.665 0.863 0.867
F 0.326 0.862 0.617
F 0.283 0.605 0.524
F 0.756 0.676 0.502
F 0.721 0.608 0.774
F 0.243 0.674 0.752
F 0.120 0.519 0.870
F 0.884 0.524 0.621
F 0.712 0.085 0.695
F 0.869 0.988 0.532
F 0.291 0.074 0.945
F 0.118 0.983 0.781
Energy 0.24 meV per atom.

O10: a 5.230, b 7.650, c 10.084, α 94.1, β 90.0, γ 90.0
Sm 0.465 0.718 0.331
Sm 0.536 0.218 0.333
Mg 0.969 0.514 0.494
Mg 0.033 0.014 0.495
Sc 0.968 0.695 0.021
In 0.034 0.197 0.018
In 0.467 0.620 0.742
Sc 0.534 0.120 0.740
F 0.222 0.216 0.840
F 0.784 0.716 0.847
F 0.635 0.372 0.726
F 0.365 0.881 0.729
F 0.142 0.513 0.659
F 0.644 0.639 0.552
F 0.847 0.016 0.658
F 0.359 0.136 0.554
F 0.154 0.658 0.188
F 0.845 0.155 0.191
F 0.343 0.271 0.138
F 0.667 0.767 0.137
F 0.720 0.951 0.394
F 0.245 0.995 0.325
F 0.282 0.453 0.394
F 0.758 0.496 0.325
F 0.886 0.258 0.477
F 0.119 0.759 0.479
F 0.288 0.603 0.923
F 0.130 0.933 0.013
F 0.703 0.107 0.915
F 0.865 0.441 0.015
Energy 0.78 meV per atom.

O11: a 5.231, b 7.657, c 10.086, α 94.1, β 90.1, γ 89.8
Sm 0.465 0.719 0.333
Sm 0.536 0.217 0.331
Mg 0.970 0.514 0.493
Mg 0.033 0.015 0.496
In 0.966 0.696 0.020
Sc 0.033 0.196 0.019
In 0.466 0.620 0.741
Sc 0.534 0.120 0.742
F 0.227 0.213 0.848
F 0.791 0.719 0.838
F 0.634 0.372 0.726
F 0.364 0.881 0.730
F 0.141 0.511 0.660
F 0.644 0.639 0.552
F 0.845 0.018 0.657
F 0.360 0.136 0.555
F 0.148 0.657 0.195
F 0.838 0.157 0.184
F 0.327 0.268 0.138
F 0.653 0.770 0.136
F 0.723 0.952 0.392
F 0.244 0.996 0.326
F 0.285 0.452 0.395
F 0.757 0.495 0.324
F 0.887 0.258 0.475
F 0.120 0.759 0.480
F 0.303 0.603 0.925
F 0.133 0.941 0.016
F 0.716 0.107 0.914
F 0.868 0.433 0.012
Energy 0.81 meV per atom.

O15: a 5.233, b 7.644, c 10.100, α 94.3, β 90.0, γ 90.0
Sm 0.464 0.718 0.333
Sm 0.536 0.218 0.333
Mg 0.968 0.516 0.495
Mg 0.032 0.016 0.495
In 0.967 0.697 0.018
In 0.034 0.197 0.018
Sc 0.467 0.619 0.741
Sc 0.534 0.119 0.741
F 0.221 0.214 0.840
F 0.780 0.714 0.840
F 0.625 0.375 0.728
F 0.375 0.875 0.728
F 0.151 0.520 0.658
F 0.641 0.636 0.555
F 0.849 0.020 0.658
F 0.359 0.136 0.555
F 0.156 0.653 0.191
F 0.845 0.153 0.191
F 0.342 0.273 0.139
F 0.659 0.773 0.139
F 0.719 0.952 0.395
F 0.244 0.996 0.325
F 0.282 0.452 0.395
F 0.757 0.496 0.325
F 0.885 0.260 0.478
F 0.116 0.760 0.478
F 0.296 0.602 0.916
F 0.147 0.936 0.013
F 0.705 0.102 0.916
F 0.854 0.436 0.013
Energy 2.18 meV per atom.

## Every temperature

Canonical Monte Carlo (mchammer), cooling 16 boxes of 6×12×6 cells with 1728 shared sites, for about 56 kept sweeps at each temperature. Energies are from the lowest ordering in DFT, and ± is the standard error over the boxes. Vibrations are left out. The random limit has 0.85 meV per atom (its height over that ordering's fitted energy varies by ± 0.05 over refits), and an entropy of 0.0924 k per atom, from which the rest is integrated. Its error grows on cooling, and can take it below zero
| T (K) | Energy (meV/atom) | Heat capacity (k per shared site) | Entropy (k/atom) | Free energy (meV/atom) |
| --- | --- | --- | --- | --- |
| 40000 | 0.83 ± 0.00 | 0.000 ± 0.000 | 0.0924 | −317.73 |
| 16000 | 0.83 ± 0.00 | 0.000 ± 0.000 | 0.0924 | −126.60 |
| 9000 | 0.82 ± 0.00 | 0.000 ± 0.000 | 0.0924 | −70.85 |
| 6000 | 0.81 ± 0.00 | 0.000 ± 0.000 | 0.0924 | −46.96 |
| 4000 | 0.80 ± 0.00 | 0.001 ± 0.000 | 0.0924 | −31.04 |
| 3000 | 0.79 ± 0.00 | 0.001 ± 0.000 | 0.0923 | −23.08 |
| 2400 | 0.79 ± 0.00 | 0.001 ± 0.000 | 0.0923 | −18.31 |
| 2000 | 0.78 ± 0.00 | 0.002 ± 0.000 | 0.0923 | −15.12 |
| 1700 | 0.77 ± 0.00 | 0.003 ± 0.000 | 0.0922 | −12.74 |
| 1450 | 0.76 ± 0.00 | 0.004 ± 0.000 | 0.0921 | −10.75 |
| 1200 | 0.74 ± 0.00 | 0.006 ± 0.000 | 0.0920 | −8.77 |
| 1050 | 0.73 ± 0.00 | 0.007 ± 0.000 | 0.0919 | −7.58 |
| 900 | 0.71 ± 0.00 | 0.010 ± 0.001 | 0.0917 | −6.40 |
| 780 | 0.70 ± 0.00 | 0.014 ± 0.001 | 0.0915 | −5.45 |
| 680 | 0.68 ± 0.00 | 0.016 ± 0.001 | 0.0912 | −4.66 |
| 600 | 0.66 ± 0.00 | 0.020 ± 0.001 | 0.0909 | −4.03 |
| 520 | 0.64 ± 0.00 | 0.026 ± 0.001 | 0.0904 | −3.41 |
| 450 | 0.62 ± 0.00 | 0.034 ± 0.002 | 0.0898 | −2.87 |
| 390 | 0.59 ± 0.00 | 0.048 ± 0.003 | 0.0891 | −2.40 |
| 340 | 0.56 ± 0.00 | 0.053 ± 0.003 | 0.0882 | −2.02 |
| 300 | 0.53 ± 0.00 | 0.059 ± 0.003 | 0.0871 | −1.72 |
| 260 | 0.50 ± 0.00 | 0.074 ± 0.004 | 0.0857 | −1.42 |
| 225 | 0.47 ± 0.00 | 0.091 ± 0.006 | 0.0841 | −1.16 |
| 195 | 0.43 ± 0.00 | 0.120 ± 0.006 | 0.0820 | −0.95 |
| 170 | 0.39 ± 0.00 | 0.146 ± 0.008 | 0.0797 | −0.78 |
| 145 | 0.35 ± 0.00 | 0.148 ± 0.005 | 0.0766 | −0.61 |
| 125 | 0.31 ± 0.00 | 0.166 ± 0.009 | 0.0731 | −0.48 |
| 105 | 0.27 ± 0.00 | 0.190 ± 0.009 | 0.0687 | −0.35 |
| 90 | 0.23 ± 0.00 | 0.227 ± 0.005 | 0.0643 | −0.27 |
| 79 | 0.20 ± 0.00 | 0.244 ± 0.006 | 0.0602 | −0.21 |
| 75 | 0.19 ± 0.00 | 0.260 ± 0.006 | 0.0585 | −0.19 |
| 73 | 0.18 ± 0.00 | 0.248 ± 0.003 | 0.0577 | −0.18 |
| 70 | 0.17 ± 0.00 | 0.253 ± 0.005 | 0.0562 | −0.16 |
| 67 | 0.17 ± 0.00 | 0.269 ± 0.006 | 0.0546 | −0.15 |
| 64 | 0.16 ± 0.00 | 0.272 ± 0.007 | 0.0530 | −0.14 |
| 62 | 0.15 ± 0.00 | 0.287 ± 0.006 | 0.0518 | −0.13 |
| 58 | 0.14 ± 0.00 | 0.305 ± 0.010 | 0.0491 | −0.11 |
| 55 | 0.12 ± 0.00 | 0.377 ± 0.018 | 0.0467 | −0.10 |
| 50 | 0.10 ± 0.00 | 0.471 ± 0.032 | 0.0406 | −0.08 |
| 48 | 0.08 ± 0.00 | 0.358 ± 0.026 | 0.0374 | −0.07 |
| 40 | 0.06 ± 0.00 | 0.160 ± 0.010 | 0.0314 | −0.05 |

Order of Sc/In in those boxes. α is the Warren–Cowley parameter of a shell, with its number of neighbours: negative where unlike neighbours are commoner than by chance. The strongest wave's share of the occupations' variance, and the correlation beyond a quarter of the box along each axis (a root mean square), are near 0 without long-range order. Both leave out the order that comes from each element's preference for kinds of site, which the next table has, so they are also 0 in a crystal that is fully ordered in that way
| T (K) | α at 3.87 Å (2) | α at 3.88 Å (1) | α at 3.88 Å (1) | α at 5.10 Å (1) | α at 5.27 Å (2) | Strongest wave | Far along a | Far along b | Far along c |
| --- | --- | --- | --- | --- | --- | --- | --- | --- | --- |
| 40000 | −0.004 | 0.000 | 0.000 | −0.001 | −0.001 | 0.014 | 0.03 | 0.03 | 0.03 |
| 16000 | 0.002 | 0.002 | −0.005 | 0.004 | −0.002 | 0.014 | 0.03 | 0.03 | 0.02 |
| 9000 | 0.002 | −0.002 | 0.001 | 0.001 | 0.001 | 0.014 | 0.03 | 0.02 | 0.03 |
| 6000 | 0.002 | 0.000 | −0.004 | 0.001 | 0.002 | 0.014 | 0.03 | 0.02 | 0.03 |
| 4000 | 0.001 | 0.004 | 0.003 | 0.004 | 0.002 | 0.014 | 0.03 | 0.02 | 0.02 |
| 3000 | 0.003 | 0.004 | 0.002 | 0.002 | 0.001 | 0.014 | 0.03 | 0.02 | 0.03 |
| 2400 | 0.005 | 0.002 | 0.000 | 0.004 | 0.005 | 0.014 | 0.03 | 0.02 | 0.03 |
| 2000 | 0.006 | 0.003 | 0.003 | 0.003 | 0.008 | 0.014 | 0.03 | 0.03 | 0.03 |
| 1700 | 0.009 | 0.004 | 0.002 | 0.009 | 0.008 | 0.014 | 0.03 | 0.03 | 0.03 |
| 1450 | 0.007 | 0.005 | 0.001 | 0.008 | 0.010 | 0.013 | 0.02 | 0.02 | 0.03 |
| 1200 | 0.012 | 0.002 | 0.002 | 0.003 | 0.012 | 0.013 | 0.03 | 0.03 | 0.02 |
| 1050 | 0.015 | 0.004 | 0.001 | 0.008 | 0.017 | 0.014 | 0.03 | 0.03 | 0.03 |
| 900 | 0.015 | 0.005 | 0.002 | 0.005 | 0.020 | 0.013 | 0.02 | 0.02 | 0.02 |
| 780 | 0.021 | 0.002 | −0.004 | 0.011 | 0.027 | 0.013 | 0.03 | 0.02 | 0.03 |
| 680 | 0.030 | 0.003 | −0.001 | 0.005 | 0.030 | 0.013 | 0.03 | 0.03 | 0.03 |
| 600 | 0.033 | 0.001 | −0.005 | 0.008 | 0.037 | 0.014 | 0.03 | 0.02 | 0.03 |
| 520 | 0.040 | −0.003 | −0.007 | 0.006 | 0.042 | 0.013 | 0.02 | 0.02 | 0.03 |
| 450 | 0.049 | −0.008 | −0.012 | −0.003 | 0.056 | 0.013 | 0.02 | 0.03 | 0.02 |
| 390 | 0.063 | −0.016 | −0.016 | −0.005 | 0.071 | 0.013 | 0.03 | 0.02 | 0.02 |
| 340 | 0.078 | −0.017 | −0.025 | −0.012 | 0.084 | 0.013 | 0.02 | 0.02 | 0.02 |
| 300 | 0.093 | −0.025 | −0.036 | −0.018 | 0.099 | 0.013 | 0.02 | 0.02 | 0.02 |
| 260 | 0.116 | −0.042 | −0.049 | −0.029 | 0.121 | 0.013 | 0.02 | 0.02 | 0.02 |
| 225 | 0.140 | −0.058 | −0.070 | −0.045 | 0.150 | 0.013 | 0.02 | 0.02 | 0.02 |
| 195 | 0.173 | −0.079 | −0.091 | −0.066 | 0.179 | 0.012 | 0.03 | 0.02 | 0.02 |
| 170 | 0.203 | −0.099 | −0.112 | −0.087 | 0.214 | 0.012 | 0.02 | 0.02 | 0.02 |
| 145 | 0.247 | −0.133 | −0.145 | −0.117 | 0.254 | 0.012 | 0.02 | 0.02 | 0.02 |
| 125 | 0.292 | −0.165 | −0.186 | −0.154 | 0.298 | 0.012 | 0.02 | 0.02 | 0.02 |
| 105 | 0.350 | −0.216 | −0.228 | −0.205 | 0.355 | 0.011 | 0.02 | 0.02 | 0.02 |
| 90 | 0.406 | −0.260 | −0.271 | −0.249 | 0.412 | 0.012 | 0.02 | 0.02 | 0.02 |
| 79 | 0.454 | −0.302 | −0.313 | −0.294 | 0.457 | 0.012 | 0.02 | 0.02 | 0.02 |
| 75 | 0.473 | −0.318 | −0.331 | −0.313 | 0.478 | 0.012 | 0.02 | 0.02 | 0.02 |
| 73 | 0.483 | −0.327 | −0.338 | −0.320 | 0.486 | 0.012 | 0.02 | 0.02 | 0.02 |
| 70 | 0.499 | −0.342 | −0.352 | −0.335 | 0.503 | 0.012 | 0.02 | 0.02 | 0.02 |
| 67 | 0.516 | −0.356 | −0.366 | −0.350 | 0.520 | 0.013 | 0.02 | 0.02 | 0.02 |
| 64 | 0.532 | −0.370 | −0.380 | −0.365 | 0.536 | 0.014 | 0.02 | 0.02 | 0.02 |
| 62 | 0.546 | −0.380 | −0.389 | −0.376 | 0.550 | 0.015 | 0.02 | 0.02 | 0.03 |
| 58 | 0.572 | −0.401 | −0.408 | −0.397 | 0.577 | 0.017 | 0.02 | 0.02 | 0.03 |
| 55 | 0.593 | −0.408 | −0.414 | −0.405 | 0.601 | 0.023 | 0.02 | 0.03 | 0.05 |
| 50 | 0.635 | −0.390 | −0.394 | −0.388 | 0.655 | 0.055 | 0.03 | 0.11 | 0.13 |
| 48 | 0.650 | −0.359 | −0.361 | −0.357 | 0.682 | 0.081 | 0.04 | 0.18 | 0.19 |
| 40 | 0.682 | −0.350 | −0.350 | −0.349 | 0.732 | 0.104 | 0.05 | 0.25 | 0.25 |

The three sizes side by side, as 4×4×4 / 4×6×6 / 6×12×6 cells, with about 1214 / 364 / 56 kept sweeps at each temperature. A larger box whose energy stays above a smaller one's may have fallen out of equilibrium, and its entropy is then too high
| T (K) | Energy (meV/atom) | Heat capacity (k per shared site) | Strongest wave of Sc/In |
| --- | --- | --- | --- |
| 40000 | 0.83 / 0.83 / 0.83 | 0.00 / 0.00 / 0.00 | 0.07 / 0.04 / 0.01 |
| 16000 | 0.83 / 0.83 / 0.83 | 0.00 / 0.00 / 0.00 | 0.07 / 0.04 / 0.01 |
| 9000 | 0.82 / 0.82 / 0.82 | 0.00 / 0.00 / 0.00 | 0.07 / 0.04 / 0.01 |
| 6000 | 0.81 / 0.81 / 0.81 | 0.00 / 0.00 / 0.00 | 0.07 / 0.04 / 0.01 |
| 4000 | 0.81 / 0.80 / 0.80 | 0.00 / 0.00 / 0.00 | 0.07 / 0.04 / 0.01 |
| 3000 | 0.80 / 0.79 / 0.79 | 0.00 / 0.00 / 0.00 | 0.07 / 0.04 / 0.01 |
| 2400 | 0.79 / 0.79 / 0.79 | 0.00 / 0.00 / 0.00 | 0.07 / 0.04 / 0.01 |
| 2000 | 0.78 / 0.78 / 0.78 | 0.00 / 0.00 / 0.00 | 0.07 / 0.04 / 0.01 |
| 1700 | 0.77 / 0.77 / 0.77 | 0.00 / 0.00 / 0.00 | 0.07 / 0.04 / 0.01 |
| 1450 | 0.76 / 0.76 / 0.76 | 0.00 / 0.00 / 0.00 | 0.07 / 0.04 / 0.01 |
| 1200 | 0.75 / 0.74 / 0.74 | 0.01 / 0.01 / 0.01 | 0.07 / 0.04 / 0.01 |
| 1050 | 0.73 / 0.73 / 0.73 | 0.01 / 0.01 / 0.01 | 0.07 / 0.04 / 0.01 |
| 900 | 0.72 / 0.72 / 0.71 | 0.01 / 0.01 / 0.01 | 0.07 / 0.04 / 0.01 |
| 780 | 0.70 / 0.70 / 0.70 | 0.01 / 0.01 / 0.01 | 0.07 / 0.04 / 0.01 |
| 680 | 0.68 / 0.68 / 0.68 | 0.02 / 0.02 / 0.02 | 0.07 / 0.04 / 0.01 |
| 600 | 0.67 / 0.67 / 0.66 | 0.02 / 0.02 / 0.02 | 0.07 / 0.04 / 0.01 |
| 520 | 0.64 / 0.64 / 0.64 | 0.03 / 0.03 / 0.03 | 0.07 / 0.04 / 0.01 |
| 450 | 0.62 / 0.62 / 0.62 | 0.03 / 0.03 / 0.03 | 0.07 / 0.04 / 0.01 |
| 390 | 0.59 / 0.59 / 0.59 | 0.04 / 0.05 / 0.05 | 0.07 / 0.03 / 0.01 |
| 340 | 0.56 / 0.56 / 0.56 | 0.05 / 0.06 / 0.05 | 0.07 / 0.03 / 0.01 |
| 300 | 0.54 / 0.53 / 0.53 | 0.06 / 0.06 / 0.06 | 0.07 / 0.03 / 0.01 |
| 260 | 0.50 / 0.50 / 0.50 | 0.08 / 0.08 / 0.07 | 0.07 / 0.03 / 0.01 |
| 225 | 0.47 / 0.46 / 0.47 | 0.10 / 0.10 / 0.09 | 0.06 / 0.03 / 0.01 |
| 195 | 0.43 / 0.43 / 0.43 | 0.11 / 0.11 / 0.12 | 0.06 / 0.03 / 0.01 |
| 170 | 0.39 / 0.39 / 0.39 | 0.13 / 0.13 / 0.15 | 0.06 / 0.03 / 0.01 |
| 145 | 0.35 / 0.35 / 0.35 | 0.16 / 0.15 / 0.15 | 0.06 / 0.03 / 0.01 |
| 125 | 0.31 / 0.31 / 0.31 | 0.18 / 0.18 / 0.17 | 0.06 / 0.03 / 0.01 |
| 105 | 0.27 / 0.27 / 0.27 | 0.21 / 0.21 / 0.19 | 0.06 / 0.03 / 0.01 |
| 90 | 0.23 / 0.23 / 0.23 | 0.23 / 0.22 / 0.23 | 0.05 / 0.03 / 0.01 |
| 79 | 0.20 / 0.20 / 0.20 | 0.25 / 0.24 / 0.24 | 0.05 / 0.03 / 0.01 |
| 75 | 0.19 / 0.19 / 0.19 | 0.25 / 0.25 / 0.26 | 0.05 / 0.03 / 0.01 |
| 73 | 0.18 / 0.18 / 0.18 | 0.26 / 0.25 / 0.25 | 0.05 / 0.03 / 0.01 |
| 70 | 0.18 / 0.18 / 0.17 | 0.26 / 0.25 / 0.25 | 0.05 / 0.03 / 0.01 |
| 67 | 0.17 / 0.17 / 0.17 | 0.27 / 0.26 / 0.27 | 0.05 / 0.03 / 0.01 |
| 64 | 0.16 / 0.16 / 0.16 | 0.28 / 0.27 / 0.27 | 0.05 / 0.03 / 0.01 |
| 62 | 0.15 / 0.15 / 0.15 | 0.28 / 0.27 / 0.29 | 0.06 / 0.03 / 0.01 |
| 58 | 0.14 / 0.14 / 0.14 | 0.28 / 0.30 / 0.31 | 0.06 / 0.03 / 0.02 |
| 55 | 0.13 / 0.13 / 0.12 | 0.28 / 0.31 / 0.38 | 0.06 / 0.04 / 0.02 |
| 50 | 0.11 / 0.11 / 0.10 | 0.27 / 0.32 / 0.47 | 0.07 / 0.04 / 0.05 |
| 48 | 0.11 / 0.10 / 0.08 | 0.26 / 0.32 / 0.36 | 0.07 / 0.05 / 0.08 |
| 40 | 0.08 / 0.08 / 0.06 | 0.21 / 0.25 / 0.16 | 0.08 / 0.06 / 0.10 |
